# A search for the first decomposition for F1-1: K2Rb2AgHgAs6S18

Its self-consistent runs, the preliminary ones and those for corrections included. Energies and band edges depend on the cutoff and k-points, and different programs and functionals share no zero
| Program | Functional | Cutoff (eV) | Cell | Å³/atom | k-points | Energy (eV) | Pressure (GPa) | Largest force (eV/Å) |
| --- | --- | --- | --- | --- | --- | --- | --- | --- |
| VASP | r2scan+rvv10 (spin) | 500 | As8S12 | 26.136 | 6 | −211.59568 |  | 0.0709 |
| VASP | r2scan+rvv10 | 600 | As8S12 | 23.637 | 4 | −211.76065 | 0.006 | 0.0244 |
| VASP | r2scan+rvv10 | 600 | As8S12 | 23.519 | 5 | −211.80854 | −0.007 | 0.0066 |
| VASP | r2scan+rvv10 | 600 | As8S12 | 23.519 | 20 | −211.80899 | 0.052 | 0.0369 |
| VASP | r2scan+rvv10 (spin) | 500 | Hg3S3 | 25.115 | 7 | −170.94647 |  | 0.0674 |
| VASP | r2scan+rvv10 | 600 | Hg3S3 | 23.962 | 7 | −170.99337 | 0.068 | 0.0018 |
| VASP | r2scan+rvv10 | 600 | Hg3S3 | 23.962 | 28 | −171.01184 | 0.075 | 0.0228 |
| VASP | r2scan+rvv10 (spin) | 500 | Rb2As2S6 | 28.614 | 9 | −113.69301 |  | 0.1272 |
| VASP | r2scan+rvv10 | 600 | Rb2As2S6 | 27.460 | 8 | −113.73956 | 0.012 | 0.0225 |
| VASP | r2scan+rvv10 | 600 | Rb2As2S6 | 27.460 | 26 | −113.73979 | 0.043 | 0.0230 |
| VASP | r2scan+rvv10 (spin) | 500 | K2As2S6 | 27.230 | 9 | −98.10953 |  | 0.1122 |
| VASP | r2scan+rvv10 | 600 | K2As2S6 | 25.953 | 7 | −98.15099 | 0.064 | 0.0194 |
| VASP | r2scan+rvv10 | 600 | K2As2S6 | 25.953 | 30 | −98.16783 | 0.104 | 0.0460 |
| VASP | r2scan+rvv10 (spin) | 500 | Rb8Ag4As12S24 | 28.082 | 3 | −589.86601 |  | 0.1199 |
| VASP | r2scan+rvv10 | 600 | Rb8Ag4As12S24 | 26.304 | 3 | −590.27445 | 0.005 | 0.0141 |
| VASP | r2scan+rvv10 | 600 | Rb8Ag4As12S24 | 26.304 | 8 | −590.27213 | 0.047 | 0.0214 |
| VASP | r2scan+rvv10 (spin) | 500 | K4As4S8 | 29.106 | 6 | −164.90708 |  | 0.1170 |
| VASP | r2scan+rvv10 | 600 | K4As4S8 | 27.188 | 4 | −165.02919 | −0.017 | 0.0081 |
| VASP | r2scan+rvv10 | 600 | K4As4S8 | 27.188 | 16 | −165.02713 | 0.035 | 0.0119 |
| VASP | r2scan+rvv10 (spin) | 500 | Rb4As8S14 | 28.425 | 6 | −301.55676 |  | 0.1676 |
| VASP | r2scan+rvv10 | 600 | Rb4As8S14 | 26.398 | 4 | −301.76845 | 0.011 | 0.0088 |
| VASP | r2scan+rvv10 | 600 | Rb4As8S14 | 26.398 | 15 | −301.76756 | 0.067 | 0.0122 |
| VASP | r2scan+rvv10 (spin) | 500 | Rb4Ag8As12S24 | 25.592 | 3 | −591.51193 |  | 0.1480 |
| VASP | r2scan+rvv10 | 600 | Rb4Ag8As12S24 | 24.247 | 3 | −591.95483 | −0.012 | 0.0077 |
| VASP | r2scan+rvv10 | 600 | Rb4Ag8As12S24 | 24.247 | 9 | −591.95481 | 0.016 | 0.0201 |
